# A search for the first reaction for S1: Al5N3P2O12

Its self-consistent runs, the preliminary ones and those for corrections included. Energies and band edges depend on the cutoff and k-points, and different programs and functionals share no zero
| Program | Functional | Cutoff (eV) | Cell | Å³/atom | k-points | Energy (eV) | Pressure (GPa) | Largest force (eV/Å) |
| --- | --- | --- | --- | --- | --- | --- | --- | --- |
| VASP | r2scan+rvv10 (spin) | 500 | N4 | 22.291 | 15 | −36.05273 |  | 0.8849 |
| VASP | r2scan+rvv10 | 600 | N4 | 20.298 | 9 | −36.10098 | 0.019 | 0.0264 |
| VASP | r2scan+rvv10 | 600 | N4 | 20.013 | 9 | −36.10137 | 0.050 | 0.0315 |
| VASP | r2scan+rvv10 | 600 | N4 | 20.013 | 39 | −36.10162 | −0.013 | 0.0309 |
| VASP | r2scan+rvv10 (spin) | 500 | Al4O6 | 8.514 | 13 | −95.09788 |  | 0.0294 |
| VASP | r2scan+rvv10 | 600 | Al4O6 | 8.441 | 10 | −95.10422 | 0.030 | 0.0027 |
| VASP | r2scan+rvv10 | 600 | Al4O6 | 8.441 | 32 | −95.10554 | 0.064 | 0.0028 |
| VASP | r2scan+rvv10 (spin) | 500 | P6N10 | 12.344 | 12 | −150.25717 |  | 0.0940 |
| VASP | r2scan+rvv10 | 600 | P6N10 | 12.199 | 10 | −150.32296 | −0.011 | 0.0269 |
| VASP | r2scan+rvv10 | 600 | P6N10 | 12.199 | 39 | −150.32300 | −0.020 | 0.0254 |
| VASP | r2scan+rvv10 (spin) | 500 | Al6P6O24 | 13.251 | 6 | −335.39724 |  | 0.1017 |
| VASP | r2scan+rvv10 | 600 | Al6P6O24 | 12.320 | 6 | −335.66631 | −0.069 | 0.0265 |
| VASP | r2scan+rvv10 | 600 | Al6P6O24 | 12.320 | 18 | −335.66631 | −0.081 | 0.0267 |
| VASP | r2scan+rvv10 (spin) | 500 | Al3P3O12 | 13.005 | 7 | −167.78869 |  | 0.0432 |
| VASP | r2scan+rvv10 | 600 | Al3P3O12 | 12.498 | 7 | −167.84799 | 0.056 | 0.0208 |
| VASP | r2scan+rvv10 | 600 | Al3P3O12 | 12.498 | 17 | −167.84807 | 0.032 | 0.0203 |
| VASP | r2scan+rvv10 (spin) | 500 | N6O12 | 13.943 | 4 | −126.93005 |  | 0.2889 |
| VASP | r2scan+rvv10 | 600 | N6O12 | 12.153 | 4 | −127.19616 | 0.094 | 0.0228 |
| VASP | r2scan+rvv10 | 600 | N6O12 | 12.153 | 11 | −127.19592 | −0.113 | 0.0236 |
